# A search for the easiest hydrolysis for F2-1: Mn2Zn3Cu2Ni2Cl18

Its self-consistent runs, the preliminary ones and those for corrections included. Energies and band edges depend on the cutoff and k-points, and different programs and functionals share no zero
| Program | Functional | Cutoff (eV) | Cell | Å³/atom | k-points | Energy (eV) | Pressure (GPa) | Largest force (eV/Å) |
| --- | --- | --- | --- | --- | --- | --- | --- | --- |
| VASP | r2scan+rvv10 (spin) | 500 | Cu1Cl2 | 23.128 | 25 | −24.36504 |  | 0.0871 |
| VASP | r2scan+rvv10 (spin) | 600 | Cu1Cl2 | 21.178 | 25 | −24.38651 | 0.010 | 0.0034 |
| VASP | r2scan+rvv10 (spin) | 600 | Cu1Cl2 | 21.162 | 25 | −24.38641 | 0.023 | 0.0008 |
| VASP | r2scan+rvv10 (spin) | 600 | Cu1Cl2 | 21.162 | 138 | −24.38654 | 0.097 | 0.0012 |
| VASP | r2scan+rvv10 | 500 | Cu1Cl2 | 21.162 | 41 | −24.13632 |  | 0.0253 |
| VASP | r2scan+rvv10 (spin) | 500 | Cu1Cl2 | 21.162 | 41 | −24.38835 |  | 0.0020 |
| VASP | r2scan+rvv10 (spin) | 500 | Cu2Cl4 | 21.162 | 34 | −48.74661 |  | 0.0020 |
| VASP | r2scan+rvv10 (spin) | 500 | Cu2Cl4 | 21.162 | 25 | −48.77505 |  | 0.0049 |
| VASP | r2scan+rvv10 (spin) | 500 | Cu2Cl4 | 21.162 | 32 | −48.78575 |  | 0.0073 |
| VASP | r2scan+rvv10 (spin) | 500 | Cu1Cl2 | 21.162 | 60 | −24.38833 |  | 0.0021 |
| VASP | r2scan+rvv10 (spin) | 500 | Cu2Cl4 | 21.162 | 37 | −48.75330 |  | 0.0093 |
| VASP | r2scan+rvv10 (spin) | 500 | Cu1Cl2 | 21.162 | 46 | −24.38836 |  | 0.0016 |
| VASP | r2scan+rvv10 (spin) | 600 | Cu2Cl4 | 21.162 | 58 | −48.78255 | 0.056 | 0.0100 |
| VASP | r2scan+rvv10 (spin) | 500 | Mn1Cl2 | 24.195 | 10 | −32.47869 |  | 0.0380 |
| VASP | r2scan+rvv10 (spin) | 600 | Mn1Cl2 | 22.569 | 8 | −32.50898 | 0.082 | 0.0157 |
| VASP | r2scan+rvv10 (spin) | 600 | Mn1Cl2 | 22.554 | 8 | −32.50902 | −0.001 | 0.0007 |
| VASP | r2scan+rvv10 (spin) | 500 | Mn2Cl4 | 22.554 | 13 | −64.99448 |  | 0.0136 |
| VASP | r2scan+rvv10 (spin) | 500 | Mn1Cl2 | 22.554 | 10 | −32.49601 |  | 0.0039 |
| VASP | r2scan+rvv10 (spin) | 500 | Mn2Cl4 | 22.554 | 8 | −64.99305 |  | 0.0037 |
| VASP | r2scan+rvv10 (spin) | 500 | Mn1Cl2 | 22.554 | 16 | −32.49589 |  | 0.0043 |
| VASP | r2scan+rvv10 (spin) | 500 | Mn2Cl4 | 22.554 | 21 | −64.99572 |  | 0.0138 |
| VASP | r2scan+rvv10 (spin) | 500 | Mn1Cl2 | 22.554 | 20 | −32.49610 |  | 0.0046 |
| VASP | r2scan+rvv10 (spin) | 500 | Mn4Cl8 | 22.554 | 13 | −129.99319 |  | 0.0294 |
| VASP | r2scan+rvv10 (spin) | 600 | Mn1Cl2 | 22.554 | 40 | −32.50901 | 0.148 | 0.0009 |
| VASP | r2scan+rvv10 (spin) | 500 | Ni1Cl2 | 21.144 | 12 | −27.15628 |  | 0.0125 |
| VASP | r2scan+rvv10 (spin) | 600 | Ni1Cl2 | 19.672 | 8 | −27.21132 | −0.010 | 0.0004 |
| VASP | r2scan+rvv10 | 500 | Ni1Cl2 | 19.672 | 12 | −25.72773 |  | 0.2777 |
| VASP | r2scan+rvv10 (spin) | 500 | Ni1Cl2 | 19.672 | 12 | −27.17567 |  | 0.0002 |
| VASP | r2scan+rvv10 (spin) | 500 | Ni2Cl4 | 19.672 | 18 | −54.31034 |  | 0.0279 |
| VASP | r2scan+rvv10 (spin) | 500 | Ni1Cl2 | 19.672 | 14 | −27.17697 |  | 0.0002 |
| VASP | r2scan+rvv10 (spin) | 500 | Ni2Cl4 | 19.672 | 8 | −54.35532 |  | 0.0013 |
| VASP | r2scan+rvv10 (spin) | 500 | Ni1Cl2 | 19.672 | 16 | −27.17627 |  | 0.0001 |
| VASP | r2scan+rvv10 (spin) | 500 | Ni2Cl4 | 19.672 | 21 | −54.31431 |  | 0.0327 |
| VASP | r2scan+rvv10 (spin) | 500 | Ni1Cl2 | 19.672 | 20 | −27.17695 |  | 0.0000 |
| VASP | r2scan+rvv10 (spin) | 500 | Ni4Cl8 | 19.672 | 5 | −108.70873 |  | 0.0063 |
| VASP | r2scan+rvv10 (spin) | 500 | Ni1Cl2 | 19.672 | 17 | −27.17619 |  | 0.0001 |
| VASP | r2scan+rvv10 (spin) | 600 | Ni1Cl2 | 19.672 | 49 | −27.21200 | 0.078 | 0.0010 |
| VASP | r2scan+rvv10 (spin) | 500 | Zn2Cl4 | 25.103 | 9 | −48.35465 |  | 0.0383 |
| VASP | r2scan+rvv10 | 600 | Zn2Cl4 | 23.543 | 6 | −48.38713 | 0.011 | 0.0022 |
| VASP | r2scan+rvv10 | 600 | Zn2Cl4 | 23.543 | 24 | −48.38867 | 0.087 | 0.0029 |
| VASP | r2scan+rvv10 (spin) | 500 | Ni2Cl4 | 21.002 | 14 | −53.88133 |  | 0.4537 |
| VASP | r2scan+rvv10 (spin) | 600 | Ni2Cl4 | 19.612 | 13 | −54.42179 | 0.090 | 0.0096 |
| VASP | r2scan+rvv10 (spin) | 600 | Ni2Cl4 | 19.647 | 12 | −54.42086 | 0.012 | 0.0017 |
| VASP | r2scan+rvv10 | 500 | Ni2Cl4 | 19.647 | 15 | −51.39817 |  | 0.2495 |
| VASP | r2scan+rvv10 (spin) | 500 | Ni2Cl4 | 19.647 | 15 | −54.35224 |  | 0.0032 |
| VASP | r2scan+rvv10 (spin) | 500 | Ni2Cl4 | 19.647 | 15 | −54.31040 |  | 0.0292 |
| VASP | r2scan+rvv10 (spin) | 500 | Ni4Cl8 | 19.647 | 11 | −108.63902 |  | 0.0171 |
| VASP | r2scan+rvv10 (spin) | 500 | Ni2Cl4 | 19.647 | 18 | −54.35334 |  | 0.0021 |
| VASP | r2scan+rvv10 (spin) | 500 | Ni4Cl8 | 19.647 | 10 | −108.71392 |  | 0.0002 |
| VASP | r2scan+rvv10 (spin) | 500 | Ni2Cl4 | 19.647 | 18 | −54.35302 |  | 0.0032 |
| VASP | r2scan+rvv10 (spin) | 600 | Ni4Cl8 | 19.535 | 6 | −108.85327 | 0.022 | 0.0025 |
| VASP | r2scan+rvv10 (spin) | 600 | Ni2Cl4 | 19.647 | 52 | −54.42253 | 0.051 | 0.0028 |
| VASP | r2scan+rvv10 (spin) | 500 | Ni2Cl4 | 21.002 | 39 | −53.88188 |  | 0.4531 |
| VASP | r2scan+rvv10 (spin) | 500 | Ni2Cl4 | 21.002 | 39 | −53.84478 |  | 0.4427 |
| VASP | r2scan+rvv10 (spin) | 500 | Ni4Cl8 | 21.002 | 21 | −107.77174 |  | 0.4533 |
| VASP | r2scan+rvv10 (spin) | 500 | Ni2Cl4 | 21.002 | 39 | −53.88163 |  | 0.4532 |
| VASP | r2scan+rvv10 (spin) | 500 | Zn12Cl24 | 26.457 | 4 | −289.82861 |  | 0.0721 |
| VASP | r2scan+rvv10 | 600 | Zn12Cl24 | 23.896 | 3 | −290.23111 | 0.047 | 0.0148 |
| VASP | r2scan+rvv10 | 600 | Zn12Cl24 | 23.896 | 11 | −290.23550 | 0.094 | 0.0148 |
| VASP | r2scan+rvv10 (spin) | 500 | Mn2Ni1Cl6 | 24.417 | 12 | −91.94048 |  | 0.0284 |
| VASP | r2scan+rvv10 (spin) | 600 | Mn2Ni1Cl6 | 21.600 | 9 | −92.13136 | 0.018 | 0.0111 |
| VASP | r2scan+rvv10 (spin) | 600 | Mn2Ni1Cl6 | 21.564 | 9 | −92.13244 | 0.001 | 0.0052 |
| VASP | r2scan+rvv10 (spin) | 500 | Mn2Ni1Cl6 | 21.564 | 9 | −92.07556 |  | 0.0645 |
| VASP | r2scan+rvv10 (spin) | 500 | Mn2Ni1Cl6 | 21.564 | 9 | −92.06991 |  | 0.0104 |
| VASP | r2scan+rvv10 (spin) | 500 | Mn2Ni1Cl6 | 21.564 | 9 | −92.06835 |  | 0.0238 |
| VASP | r2scan+rvv10 (spin) | 500 | Mn4Ni2Cl12 | 21.564 | 10 | −184.13516 |  | 0.0353 |
| VASP | r2scan+rvv10 (spin) | 500 | Mn2Ni1Cl6 | 21.564 | 13 | −92.07008 |  | 0.0103 |
| VASP | r2scan+rvv10 (spin) | 600 | Mn2Ni1Cl6 | 21.564 | 36 | −92.13940 | 0.052 | 0.0523 |
| VASP | r2scan+rvv10 (spin) | 500 | Mn2Ni1Cl6 | 24.417 | 20 | −91.94127 |  | 0.0288 |
| VASP | r2scan+rvv10 (spin) | 500 | Mn2Ni1Cl6 | 24.417 | 20 | −91.94570 |  | 0.0640 |
| VASP | r2scan+rvv10 (spin) | 500 | Mn2Ni1Cl6 | 24.417 | 20 | −91.93952 |  | 0.0366 |
| VASP | r2scan+rvv10 | 600 | O1H2 | 650.000 | 1 | −15.06425 | −0.002 | 0.0013 |
| VASP | r2scan+rvv10 | 600 | O1H2 | 650.000 | 1 | −15.06427 | −0.002 | 0.0012 |
| VASP | r2scan+rvv10 | 600 | Cl1H1 | 975.000 | 1 | −10.09776 | −0.000 | 0.0006 |
| VASP | r2scan+rvv10 | 600 | Cl1H1 | 975.000 | 1 | −10.09773 | −0.000 | 0.0006 |
| VASP | r2scan+rvv10 (spin) | 500 | Cl4H4O4Zn4 | 13.625 | 11 | −115.77584 |  | 0.1086 |
| VASP | r2scan+rvv10 | 600 | Cl4H4O4Zn4 | 13.304 | 8 | −115.81796 | 0.058 | 0.0153 |
| VASP | r2scan+rvv10 | 600 | Cl4H4O4Zn4 | 13.304 | 33 | −115.81834 | 0.097 | 0.0166 |
| VASP | r2scan+rvv10 (spin) | 500 | Zn1Cu3H6Cl2O6 | 10.528 | 6 | −125.62160 |  | 0.2363 |
| VASP | r2scan+rvv10 (spin) | 600 | Zn1Cu3H6Cl2O6 | 10.347 | 6 | −125.68303 | −0.011 | 0.0096 |
| VASP | r2scan+rvv10 (spin) | 600 | Zn1Cu3H6Cl2O6 | 10.347 | 32 | −125.68214 | −0.121 | 0.0093 |
| VASP | r2scan+rvv10 | 500 | Zn1Cu3H6Cl2O6 | 10.347 | 10 | −124.84583 |  | 0.4093 |
| VASP | r2scan+rvv10 (spin) | 500 | Zn1Cu3H6Cl2O6 | 10.347 | 10 | −125.68046 |  | 0.0635 |
| VASP | r2scan+rvv10 (spin) | 500 | Zn1Cu3H6Cl2O6 | 10.347 | 18 | −125.74858 |  | 0.1749 |
| VASP | r2scan+rvv10 (spin) | 500 | Zn2Cu6H12Cl4O12 | 10.347 | 5 | −251.36055 |  | 0.0654 |
| VASP | r2scan+rvv10 (spin) | 600 | Zn1Cu3H6Cl2O6 | 10.347 | 39 | −125.75108 | −0.189 | 0.1320 |
| VASP | r2scan+rvv10 (spin) | 500 | Mn3Cu1Cl8 | 24.711 | 7 | −121.44918 |  | 0.0552 |
| VASP | r2scan+rvv10 (spin) | 600 | Mn3Cu1Cl8 | 21.930 | 10 | −121.66032 | −0.077 | 0.0103 |
| VASP | r2scan+rvv10 (spin) | 600 | Mn3Cu1Cl8 | 21.846 | 10 | −121.66045 | 0.017 | 0.0035 |
| VASP | r2scan+rvv10 (spin) | 500 | Mn3Cu1Cl8 | 21.846 | 21 | −121.65394 |  | 0.0409 |
| VASP | r2scan+rvv10 (spin) | 500 | Mn3Cu1Cl8 | 21.846 | 21 | −121.61820 |  | 0.0291 |
| VASP | r2scan+rvv10 (spin) | 500 | Mn3Cu1Cl8 | 21.846 | 21 | −121.62725 |  | 0.0353 |
| VASP | r2scan+rvv10 (spin) | 500 | Mn3Cu1Cl8 | 21.846 | 31 | −121.61756 |  | 0.0405 |
| VASP | r2scan+rvv10 (spin) | 500 | Mn3Cu1Cl8 | 21.846 | 21 | −121.60996 |  | 0.0196 |
| VASP | r2scan+rvv10 (spin) | 500 | Mn6Cu2Cl16 | 21.846 | 12 | −243.30207 |  | 0.0651 |
| VASP | r2scan+rvv10 (spin) | 500 | Mn3Cu1Cl8 | 21.846 | 21 | −121.61896 |  | 0.0222 |
| VASP | r2scan+rvv10 (spin) | 600 | Mn3Cu1Cl8 | 21.846 | 57 | −121.69288 | 0.049 | 0.0404 |
| VASP | r2scan+rvv10 (spin) | 500 | Mn3Cu1Cl8 | 24.711 | 17 | −121.44472 |  | 0.0453 |
| VASP | r2scan+rvv10 (spin) | 500 | Mn3Cu1Cl8 | 24.711 | 17 | −121.42667 |  | 0.0512 |
| VASP | r2scan+rvv10 (spin) | 500 | Mn3Cu1Cl8 | 24.711 | 17 | −121.45276 |  | 0.0476 |
| VASP | r2scan+rvv10 (spin) | 500 | Mn3Cu1Cl8 | 24.711 | 17 | −121.47673 |  | 0.0611 |
| VASP | r2scan+rvv10 (spin) | 500 | Ni4H4Cl4O4 | 12.756 | 11 | −127.68175 |  | 0.0497 |
| VASP | r2scan+rvv10 (spin) | 600 | Ni4H4Cl4O4 | 12.637 | 8 | −127.85422 | 0.094 | 0.0212 |
| VASP | r2scan+rvv10 | 500 | Ni4H4Cl4O4 | 12.637 | 11 | −121.88651 |  | 1.1772 |
| VASP | r2scan+rvv10 (spin) | 500 | Ni4H4Cl4O4 | 12.637 | 11 | −127.71095 |  | 0.0827 |
| VASP | r2scan+rvv10 (spin) | 500 | Ni4H4Cl4O4 | 12.637 | 11 | −127.68397 |  | 0.1095 |
| VASP | r2scan+rvv10 (spin) | 500 | Ni4H4Cl4O4 | 12.637 | 11 | −127.69212 |  | 0.0977 |
| VASP | r2scan+rvv10 (spin) | 500 | Ni8H8Cl8O8 | 12.637 | 6 | −255.36465 |  | 0.0910 |
| VASP | r2scan+rvv10 (spin) | 500 | Ni4H4Cl4O4 | 12.637 | 12 | −127.71150 |  | 0.0834 |
| VASP | r2scan+rvv10 (spin) | 600 | Ni4H4Cl4O4 | 12.637 | 40 | −127.85547 | 0.139 | 0.0213 |
